# A search under pressure: Zn4Cu5Si2

DFT here is VASP in r²SCAN+rVV10.

S1 at 20 GPa, as DFT relaxed it:
P2/m; a 5.696, b 5.272, c 8.265, α 90.0, β 90.4, γ 90.0
Zn 2n 0.330 0.500 0.385
Zn 2m 0.723 0.000 0.342
Zn 2n 0.781 0.500 0.015
Zn 2m 0.220 0.000 0.984
Si 2n 0.252 0.500 0.677
Si 2m 0.708 0.000 0.642
Cu 4o 0.962 0.748 0.798
Cu 2k 0.000 0.254 0.500
Cu 4o 0.482 0.252 0.158
Zn has 11 or 12 neighbours at 2.44–2.71 Å; Si has 10 or 11 neighbours at 2.34–2.65 Å; Cu has 12 neighbours at 2.34–2.68 Å.

VASP's OSZICAR for S1 at 20 GPa, and the stress from its OUTCAR, to which the script adds a correction for the finite basis (the Pulay stress):
       N       E                     dE             d eps       ncg     rms          rms(c)
DAV:   1    -0.208725660802E+03   -0.20873E+03   -0.10182E+01 25368   0.297E+01    0.113E+01
DAV:   2    -0.208159414047E+03    0.56625E+00   -0.10383E+01 22856   0.427E+01    0.777E+00
DAV:   3    -0.207687840610E+03    0.47157E+00   -0.20191E+00 25758   0.243E+01    0.236E+00
DAV:   4    -0.207701768000E+03   -0.13927E-01   -0.27001E-01 21576   0.788E+00    0.177E+00
DAV:   5    -0.207703222553E+03   -0.14546E-02   -0.64521E-02 25436   0.429E+00    0.632E-01
DAV:   6    -0.207703444190E+03   -0.22164E-03   -0.13947E-02 23808   0.196E+00    0.296E-01
DAV:   7    -0.207703442673E+03    0.15162E-05   -0.14670E-03 22048   0.545E-01    0.164E-01
DAV:   8    -0.207703447421E+03   -0.47477E-05   -0.44204E-04 25624   0.324E-01    0.963E-02
DAV:   9    -0.207703445249E+03    0.21718E-05   -0.20705E-04 22272   0.204E-01    0.415E-02
DAV:  10    -0.207703453085E+03   -0.78352E-05   -0.32022E-05 15376   0.132E-01    0.277E-02
DAV:  11    -0.207703454502E+03   -0.14174E-05   -0.88204E-06  9504   0.102E-01
   1 F= -.20770345E+03 E0= -.20769290E+03  d E =-.211122E-01
  in kB     196.31591   194.53705   187.79582     0.00000     0.00000    -0.97698
  external pressure =      192.88 kB  Pullay stress =        0.00 kB

S3 at 20 GPa, as DFT relaxed it:
C2/m; a 16.509, b 5.265, c 5.705, α 90.0, β 90.6, γ 90.0
Zn 4i 0.419 0.000 0.227
Zn 4i 0.443 0.500 0.833
Zn 4i 0.243 0.000 0.717
Zn 4i 0.240 0.500 0.720
Si 4i 0.089 0.000 0.750
Si 4i 0.069 0.500 0.202
Cu 4h 0.000 0.247 0.500
Cu 8j 0.352 0.254 0.543
Cu 8j 0.171 0.754 0.019
Zn has 11 or 12 neighbours at 2.43–2.67 Å; Si has 10 or 11 neighbours at 2.34–2.65 Å; Cu has 12 neighbours at 2.34–2.68 Å.

VASP's OSZICAR for S3 at 20 GPa, and the stress from its OUTCAR, to which the script adds a correction for the finite basis (the Pulay stress):
       N       E                     dE             d eps       ncg     rms          rms(c)
DAV:   1    -0.208662892747E+03   -0.20866E+03   -0.10079E+01 39136   0.291E+01    0.113E+01
DAV:   2    -0.208104861057E+03    0.55803E+00   -0.10299E+01 35008   0.424E+01    0.776E+00
DAV:   3    -0.207632658958E+03    0.47220E+00   -0.20318E+00 37304   0.252E+01    0.222E+00
DAV:   4    -0.207648211235E+03   -0.15552E-01   -0.25857E-01 34216   0.795E+00    0.172E+00
DAV:   5    -0.207648763270E+03   -0.55203E-03   -0.59609E-02 38464   0.439E+00    0.614E-01
DAV:   6    -0.207649254500E+03   -0.49123E-03   -0.16199E-02 36696   0.231E+00    0.338E-01
DAV:   7    -0.207649264965E+03   -0.10465E-04   -0.30450E-03 33104   0.101E+00    0.155E-01
DAV:   8    -0.207649291413E+03   -0.26449E-04   -0.75641E-04 40616   0.395E-01    0.975E-02
DAV:   9    -0.207649291103E+03    0.31042E-06   -0.17924E-04 35712   0.268E-01    0.418E-02
DAV:  10    -0.207649294892E+03   -0.37889E-05   -0.38256E-05 24640   0.141E-01
   1 F= -.20764929E+03 E0= -.20764047E+03  d E =-.176573E-01
  in kB     192.56625   193.09640   191.96694     0.00000    -0.00000     0.04705
  external pressure =      192.54 kB  Pullay stress =        0.00 kB

S5 at 20 GPa, as DFT relaxed it:
Cm; a 11.491, b 10.455, c 10.027, α 90.0, β 124.7, γ 90.0
Zn 2a 0.042 0.500 0.327
Zn 4b 0.867 0.250 0.019
Zn 2a 0.635 0.000 0.981
Zn 4b 0.631 0.751 0.981
Zn 4b 0.942 0.250 0.661
Zn 2a 0.222 0.500 0.615
Zn 2a 0.278 0.000 0.384
Zn 4b 0.057 0.252 0.340
Zn 2a 0.131 0.000 0.983
Zn 2a 0.366 0.500 0.015
Zn 2a 0.223 0.000 0.608
Zn 2a 0.277 0.500 0.385
Si 4b 0.781 0.249 0.359
Si 4b 0.216 0.250 0.638
Si 2a 0.464 0.000 0.678
Si 2a 0.869 0.500 0.021
Si 2a 0.037 0.000 0.321
Si 2a 0.461 0.500 0.676
Cu 4b 0.172 0.121 0.799
Cu 4b 0.998 0.375 0.501
Cu 4b 0.828 0.376 0.200
Cu 4b 0.087 0.875 0.157
Cu 4b 0.410 0.122 0.845
Cu 4b 0.411 0.375 0.842
Cu 4b 0.670 0.875 0.796
Cu 4b 0.086 0.623 0.153
Cu 4b 0.331 0.624 0.203
Cu 4b 0.000 0.123 0.501
Zn has 11 or 12 neighbours at 2.41–2.71 Å; Si has 10 to 12 neighbours at 2.34–2.65 Å; Cu has 12 neighbours at 2.34–2.65 Å.

VASP's OSZICAR for S5 at 20 GPa, and the stress from its OUTCAR, to which the script adds a correction for the finite basis (the Pulay stress):
       N       E                     dE             d eps       ncg     rms          rms(c)
DAV:   1    -0.416496984325E+03   -0.41650E+03   -0.16711E+01 44032   0.297E+01    0.136E+01
DAV:   2    -0.415629357203E+03    0.86763E+00   -0.13097E+01 38584   0.351E+01    0.827E+00
DAV:   3    -0.415186331751E+03    0.44303E+00   -0.26883E+00 41848   0.203E+01    0.275E+00
DAV:   4    -0.415195740606E+03   -0.94089E-02   -0.28872E-01 39976   0.876E+00    0.189E+00
DAV:   5    -0.415197232246E+03   -0.14916E-02   -0.71262E-02 35792   0.472E+00    0.717E-01
DAV:   6    -0.415196267226E+03    0.96502E-03   -0.35573E-02 45232   0.293E+00    0.276E-01
DAV:   7    -0.415196631922E+03   -0.36470E-03   -0.72661E-03 44584   0.922E-01    0.147E-01
DAV:   8    -0.415196749429E+03   -0.11751E-03   -0.17774E-03 39968   0.439E-01    0.859E-02
DAV:   9    -0.415196770370E+03   -0.20940E-04   -0.30490E-04 38144   0.105E-01    0.620E-02
DAV:  10    -0.415196783152E+03   -0.12782E-04   -0.24645E-05 19184   0.867E-02
   1 F= -.41519678E+03 E0= -.41517854E+03  d E =-.364765E-01
  in kB     184.36879   192.13987   195.08928     0.00000    -0.00000     1.66178
  external pressure =      190.53 kB  Pullay stress =        0.00 kB

Zn3Cu at 20 GPa, as DFT relaxed it:
P63/mmc; a 5.122, b 5.122, c 4.045, α 90.0, β 90.0, γ 120.0
Zn 6h 0.169 0.337 0.250
Cu 2d 0.333 0.667 0.750
Zn has 12 neighbours at 2.50–2.59 Å; Cu has 12 neighbours at 2.50–2.56 Å.

VASP's OSZICAR for Zn3Cu at 20 GPa, and the stress from its OUTCAR, to which the script adds a correction for the finite basis (the Pulay stress):
       N       E                     dE             d eps       ncg     rms          rms(c)
DAV:   1    -0.724274271086E+02   -0.72427E+02   -0.33586E+00  9752   0.347E+01    0.459E+00
DAV:   2    -0.722436675109E+02    0.18376E+00   -0.20494E+00  7860   0.339E+01    0.294E+00
DAV:   3    -0.721845056780E+02    0.59162E-01   -0.35788E-01  8620   0.131E+01    0.557E-01
DAV:   4    -0.721814004641E+02    0.31052E-02   -0.31838E-02  8880   0.539E+00    0.140E-01
DAV:   5    -0.721818142217E+02   -0.41376E-03   -0.48410E-03  9348   0.749E-01    0.708E-02
DAV:   6    -0.721818584512E+02   -0.44229E-04   -0.16970E-04  9512   0.176E-01    0.373E-02
DAV:   7    -0.721818231592E+02    0.35292E-04   -0.74690E-05  9436   0.134E-01    0.156E-02
DAV:   8    -0.721818346433E+02   -0.11484E-04   -0.29334E-06  4488   0.329E-02    0.400E-03
DAV:   9    -0.721818370918E+02   -0.24484E-05   -0.16419E-06  3976   0.405E-02    0.875E-04
DAV:  10    -0.721818372983E+02   -0.20651E-06   -0.73836E-07  3824   0.169E-02
   1 F= -.72181837E+02 E0= -.72178322E+02  d E =-.703149E-02
  in kB     191.75537   191.75537   195.86212     0.00000    -0.00000     0.00000
  external pressure =      193.12 kB  Pullay stress =        0.00 kB

Cu3Si at 20 GPa, as DFT relaxed it:
Pmmn (origin choice 1); a 3.972, b 4.956, c 4.255, α 90.0, β 90.0, γ 90.0
Si 2a 0.500 0.500 0.322
Cu 2b 0.000 0.500 0.658
Cu 4e 0.500 0.751 0.833
Si has 12 neighbours at 2.43–2.50 Å; Cu has 12 neighbours at 2.43–2.50 Å.

VASP's OSZICAR for Cu3Si at 20 GPa, and the stress from its OUTCAR, to which the script adds a correction for the finite basis (the Pulay stress):
       N       E                     dE             d eps       ncg     rms          rms(c)
DAV:   1    -0.810712814286E+02   -0.81071E+02   -0.25292E+00 13392   0.167E+01    0.676E+00
DAV:   2    -0.809161632588E+02    0.15512E+00   -0.21768E+00 12760   0.248E+01    0.327E+00
DAV:   3    -0.808320448782E+02    0.84118E-01   -0.34688E-01 12216   0.123E+01    0.134E+00
DAV:   4    -0.808339008441E+02   -0.18560E-02   -0.52594E-02 13956   0.595E+00    0.101E+00
DAV:   5    -0.808330117734E+02    0.88907E-03   -0.87742E-03 13752   0.226E+00    0.270E-01
DAV:   6    -0.808330463906E+02   -0.34617E-04   -0.19507E-03 15780   0.352E-01    0.192E-01
DAV:   7    -0.808329897103E+02    0.56680E-04   -0.19600E-04 14016   0.167E-01    0.743E-02
DAV:   8    -0.808329813140E+02    0.83964E-05   -0.56343E-05 12656   0.215E-01    0.174E-02
DAV:   9    -0.808329818288E+02   -0.51479E-06   -0.18655E-05 11068   0.353E-02
   1 F= -.80832982E+02 E0= -.80827745E+02  d E =-.104730E-01
  in kB     179.04702   177.28193   191.89321     0.00000     0.00000     0.00000
  external pressure =      182.74 kB  Pullay stress =        0.00 kB

Si at 20 GPa, as DFT relaxed it:
Fd-3m (origin choice 1); a 5.171, b 5.171, c 5.171, α 90.0, β 90.0, γ 90.0
Si 8a 0.250 0.250 0.250
Si has 4 neighbours at 2.24 Å.

VASP's OSZICAR for Si at 20 GPa, and the stress from its OUTCAR, to which the script adds a correction for the finite basis (the Pulay stress):
       N       E                     dE             d eps       ncg     rms          rms(c)
DAV:   1    -0.171054241742E+02   -0.17105E+02   -0.32867E-01  3744   0.150E+00    0.268E+00
DAV:   2    -0.171059134525E+02   -0.48928E-03   -0.27889E-03  5168   0.160E-01    0.177E+00
DAV:   3    -0.171057734679E+02    0.13998E-03   -0.19282E-04  3840   0.422E-02    0.314E-01
DAV:   4    -0.171057812706E+02   -0.78026E-05   -0.45985E-06  5024   0.580E-03    0.311E-02
DAV:   5    -0.171057795150E+02    0.17556E-05   -0.73625E-07  4176   0.272E-03    0.630E-03
DAV:   6    -0.171057793817E+02    0.13329E-06   -0.23534E-08  3600   0.477E-04
   1 F= -.17105779E+02 E0= -.17105778E+02  d E =-.190180E-05
  in kB     197.52570   197.52570   197.52570    -0.00000    -0.00000    -0.00000
  external pressure =      197.53 kB  Pullay stress =        0.00 kB
